# Thermal expansion and heat capacity: CsAl3HgH12, polymorph S21

The nominal charges in CsAl3HgH12 are Cs +1, Al +3, Hg +2 and H -1.

The phonons here are calculated in the learned interatomic potential that was used for the structure search.

## Polymorph S21

The structure (Cm, 34 atoms) was taken from DFT and relaxed again in the learned potential, since phonons need a structure at rest in the forces that are used. Its volume went from 12.703 to 13.208 Å³ per atom, a change of 4.0%, and the furthest that an atom moved within the cell was 0.354 Å. The conventional cell is then a = 20.114, b = 5.760 and c = 7.781 Å, with α = 90.0°, β = 95.0° and γ = 90.0°.

The force constants come from moving each of the 34 atoms of the primitive cell by ±0.02 Å along three axes, in a supercell of 2890 atoms. On a mesh of 10×8×6 wave vectors, which avoids Γ, the frequencies reach 129.74 THz and average 24.78 THz. As interpolated, the lowest is imaginary, at 0.17i THz, and the 0.01% of the modes that are imaginary or under 0.1 THz are left out of every sum.

The softest interpolated modes were calculated again in supercells that hold their wave vectors, which are given in the conventional cell's reciprocal axes.

| q | Atoms in the supercell | Lowest mode as interpolated (THz) | Calculated directly (THz) |
| --- | --- | --- | --- |
| (5/22, 1/22, 2/11) | 748 | 0.19i | 0.13 |
| (1, 0, 0) | 68 | 0.40i | 0.25 |

The harmonic modes give the following.

| T (K) | Heat capacity at a fixed cell (J/(K mol of atoms)) | Vibrational entropy (J/(K mol of atoms)) |
| --- | --- | --- |
| 50 | 3.47 | 3.45 |
| 100 | 5.85 | 6.61 |
| 150 | 7.74 | 9.35 |
| 200 | 9.35 | 11.81 |
| 250 | 10.82 | 14.05 |
| 300 | 12.17 | 16.15 |
| 350 | 13.40 | 18.12 |
| 400 | 14.51 | 19.98 |
| 450 | 15.51 | 21.75 |
| 500 | 16.41 | 23.43 |
| 600 | 17.92 | 26.56 |
| 700 | 19.10 | 29.42 |
| 800 | 20.03 | 32.03 |
| 900 | 20.76 | 34.43 |
| 1000 | 21.35 | 36.65 |

As a test, six supercells were drawn from the harmonic phonons' own distribution of displacements, with zero-point motion. This is the rms force that the harmonic constants miss in them, as a share of the whole, at the first of 100, 300 and 600 K where it passes 40%. The test's supercell is smaller than the phonons', and has harmonic constants of its own. A large share need not shift an element's mean frequency much.

| T (K) | All atoms of S21 | H | Al | Cs | Hg |
| --- | --- | --- | --- | --- | --- |
| 100 | 70% | 76% | 41% | 45% | 46% |

Polymorph S21's thermal expansion couldn't be calculated. To first order, warming to 300 K would strain it by 1.4% in the mean and 3.6% along one direction, and that theory is used only up to 1.7% and 3%. On the 10×8×6 mesh that gives the expansion, which can miss softer modes between its points, its lowest interpolated branch reaches 0.17i THz, and so soft a branch can make the strains from warming far too large. For these phonons DFT's structure of S21 was relaxed afresh in the learned potential, which changed it by 4.0% in volume and up to 0.35 Å in an atom's place. The phonons are those of the result, which can differ from the search's structure too. With the force constants interpolated between the supercell's own wave vectors, S21 has imaginary modes down to 0.40i THz, which are left out of any sum that meets them. At q = (1, 0, 0) in the conventional cell's reciprocal axes, interpolation gives 0.40i THz, and a supercell that holds that wave vector gives 0.25 THz. So that mode is an artefact of the interpolation. False softness tends to overstate the atoms' thermal motion, and makes other values that hang on the lowest modes less sure. In S21 70% of the rms force at 100 K isn't harmonic, so its values at that temperature and above are rough. No separate long-range electric term is added to the phonons, so the splitting of longitudinal from transverse optical modes is missing at Γ and rough near it. Values above room temperature assume that the phase survives.
